# Phonons of HgCl2 in DFT: Cs3K4Hg9Au2Cl27

Calculated with VASP (r²SCAN+rVV10) and phonopy.

## The displacements

| Run | Atom | Displacement (Å) | Energy above the undisplaced cell (meV) | Restoring force over displacement (eV/Å²) | Electronic steps |
| --- | --- | --- | --- | --- | --- |
| 1 | Hg 1 | 0.0000 0.0113 0.0165 | 1.40 | 7.835 | 10 |
| 2 | Hg 1 | 0.0200 0.0000 0.0000 | 3.29 | 15.954 | 10 |
| 3 | Cl 17 | 0.0000 0.0113 0.0165 | 0.78 | 4.594 | 10 |
| 4 | Cl 17 | 0.0200 0.0000 0.0000 | 1.67 | 8.662 | 10 |
| 5 | Cl 33 | 0.0000 0.0113 0.0165 | 0.68 | 4.677 | 10 |
| 6 | Cl 33 | 0.0200 0.0000 0.0000 | 1.67 | 8.116 | 10 |
| 7 | Hg 1 | 0.0000 −0.0113 −0.0165 | 1.77 | 7.820 | 10 |
| 8 | Hg 1 | −0.0200 0.0000 0.0000 | 3.14 | 15.949 | 10 |
| 9 | Cl 17 | 0.0000 −0.0113 −0.0165 | 1.07 | 4.550 | 10 |
| 10 | Cl 17 | −0.0200 0.0000 0.0000 | 1.71 | 8.175 | 10 |
| 11 | Cl 33 | 0.0000 −0.0113 −0.0165 | 1.22 | 4.714 | 10 |
| 12 | Cl 33 | −0.0200 0.0000 0.0000 | 1.69 | 8.557 | 10 |

## The run that the report quotes

```
DAV:   4    -0.100235778476E+04   -0.78052E-04   -0.94528E-03   936   0.556E-01    0.584E-01
DAV:   5    -0.100235819112E+04   -0.40635E-03   -0.22275E-03   816   0.118E-01    0.180E-01
DAV:   6    -0.100235809079E+04    0.10033E-03   -0.35716E-04   880   0.127E-01    0.668E-02
DAV:   7    -0.100235810530E+04   -0.14514E-04   -0.96825E-05   912   0.259E-02    0.461E-02
DAV:   8    -0.100235811006E+04   -0.47604E-05   -0.75741E-06   624   0.937E-03    0.273E-02
DAV:   9    -0.100235811169E+04   -0.16299E-05   -0.12479E-06   400   0.422E-03    0.119E-02
DAV:  10    -0.100235811271E+04   -0.10200E-05   -0.10519E-06   400   0.383E-03
   1 F= -.10023581E+04 E0= -.10023581E+04  d E =-.195381E-42
```

```
  FREE ENERGIE OF THE ION-ELECTRON SYSTEM (eV)
  ---------------------------------------------------
  free  energy   TOTEN  =     -1002.35811271 eV

  energy  without entropy=    -1002.35811271  energy(sigma->0) =    -1002.35811271
 POSITION                                       TOTAL-FORCE (eV/Angst)
 -----------------------------------------------------------------------------------
      9.28057     -1.46747     13.42590         0.155472      0.000000      0.115726
      9.28057     -1.46747      9.12209         0.004027     -0.000000      0.008466
      9.28057     -1.46747      4.81828         0.003666     -0.000000      0.008409
      9.28057      4.40241      9.12209         0.006622     -0.000000      0.010650
      2.94392     -1.46747     14.54886         0.000392     -0.000000     -0.007234
      2.94392     -1.46747     10.24505         0.001598     -0.000000     -0.008158
      2.94392     -1.46747      5.94124         0.001440     -0.000000     -0.007975
      2.94392      4.40241     10.24505         0.000700     -0.000000     -0.008373
      3.39273      1.46747      8.09314        -0.003955      0.000456     -0.008997
      3.39273      1.46747      3.78934        -0.003469      0.000134     -0.008387
      3.39273     -4.40241      8.09314        -0.003955     -0.000456     -0.008997
      3.39273      1.46747     12.39695        -0.003469     -0.000134     -0.008387
      9.72938      1.46747      6.97019        -0.002849      0.000048      0.008930
      9.72938      1.46747      2.66638        -0.001662     -0.001293      0.007212
      9.72938     -4.40241      6.97019        -0.002849     -0.000048      0.008930
      9.72938      1.46747     11.27400        -0.001662      0.001293      0.007212
      0.19836      4.40241      7.70425         0.156400     -0.000000      0.136129
      0.19836     -1.46747     12.00806         0.003415      0.000000      0.019051
      0.19836     -1.46747      7.70425         0.000247     -0.000000      0.016568
      0.19836     -1.46747      3.40044         0.000321     -0.000000      0.016637
      6.53501      4.40241      7.35908        -0.002860      0.000000     -0.015564
      6.53501     -1.46747     11.66289        -0.003895      0.000000     -0.015672
      6.53501     -1.46747      7.35908        -0.001866     -0.000000     -0.016318
      6.53501     -1.46747      3.05527        -0.001994      0.000000     -0.016404
     12.47494      1.46747      5.20718         0.001266      0.001465     -0.016513
     12.47494     -4.40241      9.51099         0.001411     -0.000909     -0.017646
     12.47494      1.46747     13.81480         0.001266     -0.001465     -0.016513
     12.47494      1.46747      9.51099         0.001411      0.000909     -0.017646
      6.13829      1.46747      5.55234        -0.000579     -0.000423      0.016748
      6.13829     -4.40241      9.85615        -0.000316      0.000073      0.016741
      6.13829      1.46747     14.15996        -0.000579      0.000423      0.016748
      6.13829      1.46747      9.85615        -0.000316     -0.000073      0.016741
     11.10739     -1.46747     14.85421        -0.322887      0.000000     -0.221600
     11.08739     -1.46747     10.55040        -0.012930      0.000000      0.013993
     11.08739     -1.46747      6.24659        -0.007573     -0.000000      0.012772
     11.08739      4.40241     10.55040        -0.012835     -0.000000      0.014122
      4.75074     -1.46747     13.12055         0.000640     -0.000000     -0.013656
      4.75074     -1.46747      8.81674        -0.001532     -0.000000     -0.011395
      4.75074     -1.46747      4.51294        -0.001462     -0.000000     -0.011585
      4.75074      4.40241      8.81674         0.000205     -0.000000     -0.012542
      1.58591      1.46747      6.66484         0.008403     -0.005324     -0.011767
      1.58591      1.46747      2.36103         0.005258     -0.000239     -0.011876
      1.58591     -4.40241      6.66484         0.008403      0.005324     -0.011767
      1.58591      1.46747     10.96865         0.005258      0.000239     -0.011876
      7.92256      1.46747      8.39849         0.006911      0.001032      0.009603
      7.92256      1.46747      4.09468         0.006928      0.004654      0.012928
      7.92256     -4.40241      8.39849         0.006911     -0.001032      0.009603
      7.92256      1.46747     12.70230         0.006928     -0.004654      0.012928
 -----------------------------------------------------------------------------------
    total drift:                               -0.001562     -0.000003     -0.000520
```

## Frequencies at the wave vectors that the supercell holds, in THz

(−0.250, 0.500, 0.000): 0.67 0.67 0.77 0.77 0.95 0.95 1.08 1.08 1.26 1.26 1.42 1.42 2.04 2.04 2.31 2.31 2.73 2.73 3.17 3.17 3.59 3.59 4.10 4.10 4.20 4.20 4.53 4.53 9.26 9.26 9.41 9.41 10.80 10.80 11.00 11.00

(0.500, 0.000, 0.000): 0.93 0.93 0.95 0.95 1.00 1.00 1.02 1.02 1.30 1.30 1.41 1.41 2.42 2.42 2.62 2.62 2.85 2.85 3.56 3.56 3.95 3.95 4.01 4.01 4.07 4.07 4.20 4.20 9.32 9.32 9.52 9.52 10.83 10.83 11.02 11.02

Further known sources of error: the mesh of k-points or wave vectors.
